# The study of a defect in HSE06 for S2: Ga2Sb5F21

Its self-consistent runs, the preliminary ones and those for corrections included. Energies and band edges depend on the cutoff and k-points, and different programs and functionals share no zero. A gap that is reported also takes in k-points off these meshes
| Program | Functional | Cutoff (eV) | Cell | Å³/atom | k-points | Energy (eV) | Band edges on its mesh (eV) | Pressure (GPa) | Largest force (eV/Å) |
| --- | --- | --- | --- | --- | --- | --- | --- | --- | --- |
| Our DFT code | r2scan+rvv10 | 500 | Ga2Sb5F21 | 14.292 | 16 | −57072.74081 | 3.2981 8.3968 | −0.672 | 0.1641 |
| Our DFT code | r2scan+rvv10 | 500 | Ga2Sb5F21 | 14.174 | 16 | −57072.75005 | 3.4002 8.5298 | 0.008 | 0.0088 |
| Our DFT code | r2scan+rvv10 | 500 | Ga2Sb5F21 | 14.174 | 50 | −57072.75007 | 3.4261 8.5298 | 0.008 | 0.0088 |
| Our DFT code | r2scan (the frozen core as stored) | 500 | Ga2Sb5F21 | 14.174 | 19 | −57092.11045 | 3.4314 8.5720 | 1.056 | 0.0370 |
| Our DFT code | r2scan (the frozen core as stored) | 500 | Ga2Sb5F21 | 14.174 | 50 | −57092.11045 | 3.4314 8.5720 | 1.056 | 0.0370 |
| Our DFT code | r2scan (the frozen core as stored) | 500 | Ga2Sb5F21 | 14.174 | 50 | −57092.11045 | 3.4314 8.5720 |  |  |
| Our DFT code | hse06 (the frozen core as stored) | 500 | Ga2Sb5F21 | 14.174 | 10 | −56989.43956 | 2.8656 8.9384 |  |  |
| Our DFT code | r2scan (the frozen core as stored) | 500 | Ga2Sb5F21 | 14.174 | 28 | −57092.11043 | 3.4334 8.5337 | 1.056 | 0.0370 |
| VASP | r2scan | 420 | Ga2Sb5F21 | 14.174 | 28 | −288.86694 |  | −4.475 | 0.2546 |
| VASP | r2scan+rvv10 | 420 | Ga2Sb5F21 | 14.174 | 28 | −281.93308 |  | −5.448 | 0.2647 |
| Our DFT code | r2scan | 500 | Ga2Sb5F21 | 14.174 | 19 | −57092.11070 | 3.4332 8.5730 | 1.066 | 0.0398 |
| Our DFT code | r2scan | 500 | Ga2Sb5F21 | 14.174 | 50 | −57092.11070 | 3.4332 8.5730 | 1.066 | 0.0398 |
| Our DFT code | r2scan | 500 | Ga2Sb5F21 | 14.174 | 19 | −57092.11070 | 3.4332 8.5730 |  |  |

Its other runs
| Program | Run | Functional | Cutoff or basis | Atoms | k-mesh | Charge | Energy (eV) | Levels round the gap (eV) |
| --- | --- | --- | --- | --- | --- | --- | --- | --- |
| VASP | supercell | pbesol | 300 eV | 84 | one point |  | −412.18441 | 0.831 0.867 5.309 5.597 |
| VASP | supercell | pbesol | 300 eV | 85 | one point | -1 | −412.71603 | 1.079 1.373 5.375 5.586 |
| VASP | supercell | pbesol | 300 eV | 85 | one point | -1 | −412.99559 | 0.949 1.316 5.375 5.581 |
| VASP | supercell | pbesol | 300 eV | 85 | one point | +1 | −417.78046 | 0.922 1.031 3.844 5.328 |
| VASP | supercell | pbesol | 300 eV | 85 | one point | +1 | −417.90676 | 0.954 1.019 3.801 5.359 |
| VASP | supercell | pbesol | 300 eV | 85 | one point | +1 | −417.47980 | 0.934 1.048 3.694 5.297 |
| VASP | supercell | pbesol | 300 eV | 85 | one point | +1 | −413.86117 | 0.900 1.048 1.661 5.328 |
| VASP | supercell | pbesol | 300 eV | 85 | one point | +1 | −413.89458 | 0.922 0.982 1.851 5.326 |
| VASP | supercell | pbesol | 300 eV | 85 | one point | +3 | −421.39425 | 0.823 0.978 3.509 3.873 |
| VASP | supercell | pbesol | 300 eV | 85 | one point | +3 | −421.52690 | 0.970 1.129 3.448 3.926 |
| VASP | supercell | pbesol | 300 eV | 85 | one point | +3 | −420.95870 | 0.999 1.254 3.338 3.749 |
| VASP | supercell | pbesol | 300 eV | 85 | one point | +3 | −421.60154 | 0.905 1.067 3.469 3.954 |
| VASP | supercell | pbesol | 300 eV | 85 | one point | +3 | −417.63750 | 0.889 1.012 1.905 3.553 |
| VASP | supercell | pbesol | 300 eV | 85 | one point |  | −414.67758 | 0.970 1.801 5.341 5.606; 0.877 0.978 2.261 5.347 |
| VASP | supercell | pbesol | 300 eV | 85 | one point |  | −414.77200 | 0.943 2.411 5.368 5.661; 0.907 0.949 2.868 5.376 |
| VASP | supercell | pbesol | 300 eV | 85 | one point | +2 | −419.06700 | 0.964 1.138 3.902 5.351; 0.905 1.008 1.397 3.906 |
| VASP | supercell | r2scan+rvv10 | 420 eV | 84 | one point |  | −845.87088 | 0.572 0.594 5.760 5.958 |
| VASP | supercell | r2scan+rvv10 | 420 eV | 85 | one point | -1 | −847.83383 | 0.666 1.096 5.823 5.940 |
| VASP | supercell | r2scan+rvv10 | 420 eV | 85 | one point | +1 | −852.97915 | 0.681 0.713 4.497 5.749 |
| VASP | supercell | r2scan+rvv10 | 420 eV | 85 | one point |  | −849.56377 | 0.635 2.268 5.800 6.033; 0.618 0.640 3.180 5.811 |
| VASP | supercell | r2scan+rvv10 | 420 eV | 85 | one point | +2 | −853.89230 | 0.680 0.754 4.592 5.719; 0.635 0.807 1.256 4.599 |
